# A comparison of methods: Ta3Al5Te12N2 (part 2 of 2)

The nominal charges in Ta3Al5Te12N2 are Ta +5, Al +3, Te -2 and N -3.

VASP's OUTCAR for polymorph S7, relaxed in r2SCAN+rVV10
  FREE ENERGIE OF THE ION-ELECTRON SYSTEM (eV)
  ---------------------------------------------------
  free  energy   TOTEN  =     -1035.98003829 eV
  energy  without entropy=    -1035.98003829  energy(sigma->0) =    -1035.98003829
  in kB      -0.51848    -0.21590    -0.42787     0.07916    -0.01450    -0.00064
  external pressure =       -0.39 kB  Pullay stress =        0.00 kB
 VOLUME and BASIS-vectors are now :
 -----------------------------------------------------------------------------
  energy-cutoff  :      600.00
  volume of cell :     1329.67
      direct lattice vectors                 reciprocal lattice vectors
     7.859398542  0.001248760  0.003364897     0.127244341 -0.006280782 -0.016686626
     0.517606490 10.490316151 -0.001491501    -0.000008917  0.095324383 -0.014548981
     2.236536475  2.461786792 16.128165215    -0.000026548  0.000010126  0.062005469
  length of vectors
     7.859399362 10.503078198 16.467549994     0.128487409  0.096428268  0.062005476

VASP's OUTCAR for polymorph S6, relaxed in r2SCAN+D3(BJ)
  FREE ENERGIE OF THE ION-ELECTRON SYSTEM (eV)
  ---------------------------------------------------
  free  energy   TOTEN  =     -1051.55625261 eV
  energy  without entropy=    -1051.50321900  energy(sigma->0) =    -1051.52973580
 Edisp (eV)   -7.14645
  in kB      -0.97122     0.06021     0.03256    -0.03192    -0.03452     0.00179
  external pressure =       -0.29 kB  Pullay stress =        0.00 kB
 VOLUME and BASIS-vectors are now :
 -----------------------------------------------------------------------------
  energy-cutoff  :      600.00
  volume of cell :     1295.54
      direct lattice vectors                 reciprocal lattice vectors
     7.748928780  0.000460493 -0.002881420     0.129044906 -0.000058206 -0.013966698
     0.003330234 10.133500894 -0.011461554    -0.000011370  0.098665833 -0.014808747
     1.786423818  2.475983101 16.495293597     0.000022534  0.000068547  0.060610623
  length of vectors
     7.748929330 10.133507923 16.775473562     0.129798535  0.099770966  0.060610666

VASP's OUTCAR for polymorph S6, relaxed in r2SCAN+D4
  FREE ENERGIE OF THE ION-ELECTRON SYSTEM (eV)
  ---------------------------------------------------
  free  energy   TOTEN  =     -1049.60784487 eV
  energy  without entropy=    -1049.55513297  energy(sigma->0) =    -1049.58148892
  Edisp (eV):   -5.10113
  in kB      -1.46264    -0.29967    -0.46241    -0.00553    -0.01060    -0.00168
  external pressure =       -0.74 kB  Pullay stress =        0.00 kB
 VOLUME and BASIS-vectors are now :
 -----------------------------------------------------------------------------
  energy-cutoff  :      600.00
  volume of cell :     1318.04
      direct lattice vectors                 reciprocal lattice vectors
     7.768174295 -0.002767599 -0.004937351     0.128721643  0.000086488 -0.013788368
    -0.000879761 10.177460783  0.055625229     0.000025311  0.098339968 -0.015301518
     1.785452199  2.595604534 16.684413694     0.000038008 -0.000327836  0.059983113
  length of vectors
     7.768176357 10.177612830 16.979242114     0.129458055  0.099523296  0.059984021

VASP's OUTCAR for polymorph S6, relaxed in r2SCAN+rVV10
  FREE ENERGIE OF THE ION-ELECTRON SYSTEM (eV)
  ---------------------------------------------------
  free  energy   TOTEN  =     -1035.77199826 eV
  energy  without entropy=    -1035.72003238  energy(sigma->0) =    -1035.74601532
  in kB      -1.36549     0.22343     0.10710     0.00244    -0.04032     0.05676
  external pressure =       -0.34 kB  Pullay stress =        0.00 kB
 VOLUME and BASIS-vectors are now :
 -----------------------------------------------------------------------------
  energy-cutoff  :      600.00
  volume of cell :     1305.54
      direct lattice vectors                 reciprocal lattice vectors
     7.767031248  0.001437555  0.004733984     0.128740769 -0.000014611  0.014035427
     0.000855116 10.145871201  0.002718668    -0.000027314  0.098558274  0.014885580
    -1.806243120 -2.502406912 16.565264730    -0.000036787 -0.000016171  0.060360828
  length of vectors
     7.767032824 10.145871601 16.850298221     0.129503587  0.099676048  0.060360841

VASP's OUTCAR for polymorph S10, relaxed in r2SCAN+D3(BJ)
  FREE ENERGIE OF THE ION-ELECTRON SYSTEM (eV)
  ---------------------------------------------------
  free  energy   TOTEN  =     -1051.72490060 eV
  energy  without entropy=    -1051.72490060  energy(sigma->0) =    -1051.72490060
 Edisp (eV)   -7.11226
  in kB      -0.16942    -0.50961    -0.25504     0.01775    -0.00954     0.05092
  external pressure =       -0.31 kB  Pullay stress =        0.00 kB
 VOLUME and BASIS-vectors are now :
 -----------------------------------------------------------------------------
  energy-cutoff  :      600.00
  volume of cell :     1301.75
      direct lattice vectors                 reciprocal lattice vectors
     7.863829009  0.001988163 -0.002381475     0.127172438 -0.033044601 -0.001423459
     2.762071769 10.630905734 -0.024335549    -0.000027565  0.094043890 -0.012508805
     0.712337639  2.070840203 15.567452573     0.000019411  0.000141957  0.064216814
  length of vectors
     7.863829621 10.983887718 15.720731016     0.131403200  0.094872146  0.064216974

VASP's OUTCAR for polymorph S10, relaxed in r2SCAN+D4
  FREE ENERGIE OF THE ION-ELECTRON SYSTEM (eV)
  ---------------------------------------------------
  free  energy   TOTEN  =     -1049.79357147 eV
  energy  without entropy=    -1049.79357146  energy(sigma->0) =    -1049.79357147
  Edisp (eV):   -5.08729
  in kB      -0.06549    -0.33796    -0.27860    -0.01641    -0.06636    -0.02453
  external pressure =       -0.23 kB  Pullay stress =        0.00 kB
 VOLUME and BASIS-vectors are now :
 -----------------------------------------------------------------------------
  energy-cutoff  :      600.00
  volume of cell :     1322.70
      direct lattice vectors                 reciprocal lattice vectors
     7.881086763 -0.006783033 -0.002188317     0.126858218 -0.032050682 -0.000903682
     2.706261305 10.711908903 -0.013835307     0.000076655  0.093317648 -0.013184418
     0.670475639  2.212193456 15.661524295     0.000017793  0.000077958  0.063838972
  length of vectors
     7.881089986 11.048485599 15.831193281     0.130847508  0.094244459  0.063839022

VASP's OUTCAR for polymorph S10, relaxed in r2SCAN+rVV10
  FREE ENERGIE OF THE ION-ELECTRON SYSTEM (eV)
  ---------------------------------------------------
  free  energy   TOTEN  =     -1035.95113193 eV
  energy  without entropy=    -1035.95113191  energy(sigma->0) =    -1035.95113192
  in kB      -0.61207    -0.61806    -0.69784     0.02757    -0.02484     0.01829
  external pressure =       -0.64 kB  Pullay stress =        0.00 kB
 VOLUME and BASIS-vectors are now :
 -----------------------------------------------------------------------------
  energy-cutoff  :      600.00
  volume of cell :     1314.78
      direct lattice vectors                 reciprocal lattice vectors
     7.881213145  0.003865973  0.001743256     0.126900374 -0.032740691 -0.001331796
     2.754363523 10.675741185 -0.001038772    -0.000043154  0.093680214 -0.012654563
     0.708773492  2.111437346 15.628300566    -0.000014158  0.000009879  0.063985791
  length of vectors
     7.881214285 11.025333072 15.786206197     0.131062701  0.094531065  0.063985794

VASP's OUTCAR for polymorph S24, relaxed in r2SCAN+D3(BJ)
  FREE ENERGIE OF THE ION-ELECTRON SYSTEM (eV)
  ---------------------------------------------------
  free  energy   TOTEN  =     -1051.69998434 eV
  energy  without entropy=    -1051.69998434  energy(sigma->0) =    -1051.69998434
 Edisp (eV)   -6.88946
  in kB       0.01394    -0.31394    -0.25978     0.02034    -0.02995     0.01463
  external pressure =       -0.19 kB  Pullay stress =        0.00 kB
 VOLUME and BASIS-vectors are now :
 -----------------------------------------------------------------------------
  energy-cutoff  :      600.00
  volume of cell :     1342.37
      direct lattice vectors                 reciprocal lattice vectors
     7.839747005  0.003117171 -0.000204954     0.127559116 -0.011265161 -0.019123550
     0.941519116 10.671840518 -0.006309341    -0.000037671  0.093698477 -0.015890650
     2.645626394  2.721952913 16.043596879     0.000001615  0.000036704  0.062323669
  length of vectors
     7.839747627 10.713294456 16.486520782     0.129475643  0.095036408  0.062323680

VASP's OUTCAR for polymorph S24, relaxed in r2SCAN+D4
  FREE ENERGIE OF THE ION-ELECTRON SYSTEM (eV)
  ---------------------------------------------------
  free  energy   TOTEN  =     -1049.85050518 eV
  energy  without entropy=    -1049.85050518  energy(sigma->0) =    -1049.85050518
  Edisp (eV):   -4.93688
  in kB      -0.08456    -0.36567    -0.29111     0.01898    -0.04328     0.00388
  external pressure =       -0.25 kB  Pullay stress =        0.00 kB
 VOLUME and BASIS-vectors are now :
 -----------------------------------------------------------------------------
  energy-cutoff  :      600.00
  volume of cell :     1367.36
      direct lattice vectors                 reciprocal lattice vectors
     7.858794528  0.010506907  0.005930865     0.127277476 -0.012449830 -0.019680171
     1.051453673 10.757591721 -0.005275070    -0.000111464  0.092960173 -0.016987763
     2.790741097  2.959454927 16.176372362    -0.000046701  0.000034879  0.061820233
  length of vectors
     7.858803790 10.808855734 16.679976983     0.129390352  0.094499684  0.061820260

VASP's OUTCAR for polymorph S24, relaxed in r2SCAN+rVV10
  FREE ENERGIE OF THE ION-ELECTRON SYSTEM (eV)
  ---------------------------------------------------
  free  energy   TOTEN  =     -1035.92869811 eV
  energy  without entropy=    -1035.92869811  energy(sigma->0) =    -1035.92869811
  in kB      -0.12058    -0.42761    -0.28866     0.02116    -0.05077    -0.00726
  external pressure =       -0.28 kB  Pullay stress =        0.00 kB
 VOLUME and BASIS-vectors are now :
 -----------------------------------------------------------------------------
  energy-cutoff  :      600.00
  volume of cell :     1350.07
      direct lattice vectors                 reciprocal lattice vectors
     7.848946153  0.002613545  0.000198680     0.127409836 -0.011161932 -0.018963452
     0.935695889 10.691921051 -0.006625059    -0.000030736  0.093521338 -0.015999507
     2.635437353  2.752899737 16.086361994    -0.000001586  0.000038654  0.062158105
  length of vectors
     7.848946591 10.732788382 16.531637221     0.129296046  0.094880060  0.062158117

VASP's OUTCAR for AlN, relaxed in r2SCAN+D3(BJ)
  FREE ENERGIE OF THE ION-ELECTRON SYSTEM (eV)
  ---------------------------------------------------
  free  energy   TOTEN  =       -38.95198759 eV
  energy  without entropy=      -38.95198759  energy(sigma->0) =      -38.95198759
 Edisp (eV)   -0.51416
  in kB      -1.23724    -1.23724    -1.12344    -0.00000    -0.00000    -0.00000
  external pressure =       -1.20 kB  Pullay stress =        0.00 kB
 VOLUME and BASIS-vectors are now :
 -----------------------------------------------------------------------------
  energy-cutoff  :      600.00
  volume of cell :       41.14
      direct lattice vectors                 reciprocal lattice vectors
     3.095650846  0.000000000  0.000000000     0.323033846  0.186503678  0.000000000
    -1.547825423  2.680912274  0.000000000     0.000000000  0.373007356  0.000000000
     0.000000000  0.000000000  4.957086021     0.000000000  0.000000000  0.201731420
  length of vectors
     3.095650846  3.095650846  4.957086021     0.373007356  0.373007356  0.201731420

VASP's OUTCAR for AlN, relaxed in r2SCAN+D4
  FREE ENERGIE OF THE ION-ELECTRON SYSTEM (eV)
  ---------------------------------------------------
  free  energy   TOTEN  =       -38.90458337 eV
  energy  without entropy=      -38.90458337  energy(sigma->0) =      -38.90458337
  Edisp (eV):   -0.46601
  in kB      -1.36719    -1.36719    -1.21785    -0.00000     0.00000     0.00000
  external pressure =       -1.32 kB  Pullay stress =        0.00 kB
 VOLUME and BASIS-vectors are now :
 -----------------------------------------------------------------------------
  energy-cutoff  :      600.00
  volume of cell :       41.20
      direct lattice vectors                 reciprocal lattice vectors
     3.097019569  0.000000000  0.000000000     0.322891082  0.186421253  0.000000000
    -1.548509784  2.682097623  0.000000000     0.000000000  0.372842506  0.000000000
     0.000000000  0.000000000  4.959807926     0.000000000  0.000000000  0.201620711
  length of vectors
     3.097019569  3.097019569  4.959807926     0.372842506  0.372842506  0.201620711

VASP's OUTCAR for AlN, relaxed in r2SCAN+rVV10
  FREE ENERGIE OF THE ION-ELECTRON SYSTEM (eV)
  ---------------------------------------------------
  free  energy   TOTEN  =       -38.05495374 eV
  energy  without entropy=      -38.05495374  energy(sigma->0) =      -38.05495374
  in kB      -1.84870    -1.84870    -0.79794    -0.00000     0.00000     0.00000
  external pressure =       -1.50 kB  Pullay stress =        0.00 kB
 VOLUME and BASIS-vectors are now :
 -----------------------------------------------------------------------------
  energy-cutoff  :      600.00
  volume of cell :       41.40
      direct lattice vectors                 reciprocal lattice vectors
     3.102041973 -0.000000000  0.000000000     0.322368301  0.186119425 -0.000000000
    -1.551020986  2.686447152  0.000000000     0.000000000  0.372238851 -0.000000000
     0.000000000  0.000000000  4.967790000    -0.000000000 -0.000000000  0.201296754
  length of vectors
     3.102041973  3.102041973  4.967790000     0.372238851  0.372238851  0.201296754

VASP's OUTCAR for Al2Te3, relaxed in r2SCAN+D3(BJ)
  FREE ENERGIE OF THE ION-ELECTRON SYSTEM (eV)
  ---------------------------------------------------
  free  energy   TOTEN  =      -745.70342547 eV
  energy  without entropy=     -745.70342547  energy(sigma->0) =     -745.70342547
 Edisp (eV)   -5.82423
  in kB       2.14807    -4.77292     1.49878     0.00000     0.00000    -0.28560
  external pressure =       -0.38 kB  Pullay stress =        0.00 kB
 VOLUME and BASIS-vectors are now :
 -----------------------------------------------------------------------------
  energy-cutoff  :      600.00
  volume of cell :     1345.97
      direct lattice vectors                 reciprocal lattice vectors
     7.140414840  0.000000000  0.002546258     0.140047308  0.000000000  0.001618339
    -0.000000000 13.312839753 -0.000000000    -0.000000000  0.075115454  0.000000000
    -0.163619258 -0.000000000 14.159228231    -0.000025185  0.000000000  0.070625027
  length of vectors
     7.140415294 13.312839753 14.160173564     0.140056659  0.075115454  0.070625032

VASP's OUTCAR for Al2Te3, relaxed in r2SCAN+D4
  FREE ENERGIE OF THE ION-ELECTRON SYSTEM (eV)
  ---------------------------------------------------
  free  energy   TOTEN  =      -744.50952452 eV
  energy  without entropy=     -744.50952452  energy(sigma->0) =     -744.50952452
  Edisp (eV):   -4.57447
  in kB       1.45080    -5.00672     1.11914     0.00000     0.00000     0.10034
  external pressure =       -0.81 kB  Pullay stress =        0.00 kB
 VOLUME and BASIS-vectors are now :
 -----------------------------------------------------------------------------
  energy-cutoff  :      600.00
  volume of cell :     1364.34
      direct lattice vectors                 reciprocal lattice vectors
     7.162385960  0.000000000 -0.005479080     0.139619627  0.000000000  0.001762704
     0.000000000 13.358003782  0.000000000     0.000000000  0.074861485  0.000000000
    -0.180036368  0.000000000 14.260254055     0.000053645  0.000000000  0.070125655
  length of vectors
     7.162388056 13.358003782 14.261390494     0.139630754  0.074861485  0.070125676

VASP's OUTCAR for Al2Te3, relaxed in r2SCAN+rVV10
  FREE ENERGIE OF THE ION-ELECTRON SYSTEM (eV)
  ---------------------------------------------------
  free  energy   TOTEN  =      -733.43306455 eV
  energy  without entropy=     -733.43306455  energy(sigma->0) =     -733.43306455
  in kB       1.88091    -4.78454     1.01039     0.00000     0.00000     0.17563
  external pressure =       -0.63 kB  Pullay stress =        0.00 kB
 VOLUME and BASIS-vectors are now :
 -----------------------------------------------------------------------------
  energy-cutoff  :      600.00
  volume of cell :     1350.73
      direct lattice vectors                 reciprocal lattice vectors
     7.151583550  0.000000000  0.053177791     0.139833837  0.000000000 -0.000627515
     0.000000000 13.330851266  0.000000000    -0.000000000  0.075013964  0.000000000
     0.063582188 -0.000000000 14.168488177    -0.000524830  0.000000000  0.070581516
  length of vectors
     7.151781257 13.330851266 14.168630841     0.139835245  0.075013964  0.070583467

VASP's OUTCAR for TaTe2, relaxed in r2SCAN+D3(BJ)
  FREE ENERGIE OF THE ION-ELECTRON SYSTEM (eV)
  ---------------------------------------------------
  free  energy   TOTEN  =      -935.01096412 eV
  energy  without entropy=     -934.96792415  energy(sigma->0) =     -934.98944413
 Edisp (eV)   -6.53136
  in kB      -1.05568     0.20418    -0.93477     0.00000     0.00000     0.38175
  external pressure =       -0.60 kB  Pullay stress =        0.00 kB
 VOLUME and BASIS-vectors are now :
 -----------------------------------------------------------------------------
  energy-cutoff  :      600.00
  volume of cell :      717.56
      direct lattice vectors                 reciprocal lattice vectors
     7.489270517 -5.463304720  0.015802139     0.066707938 -0.091519698  0.025705767
     7.489270517  5.463304720  0.015802139     0.066707938  0.091519698  0.025705767
    -3.376252765 -0.000000000  8.761569233    -0.000240625  0.000000000  0.114042081
  length of vectors
     9.270227669  9.270227669  9.389578167     0.116131781  0.116131781  0.114042335

VASP's OUTCAR for TaTe2, relaxed in r2SCAN+D4
  FREE ENERGIE OF THE ION-ELECTRON SYSTEM (eV)
  ---------------------------------------------------
  free  energy   TOTEN  =      -932.52198054 eV
  energy  without entropy=     -932.47782433  energy(sigma->0) =     -932.49990243
  Edisp (eV):   -3.93285
  in kB      -1.08480    -0.76092    -1.80195     0.00000     0.00000    -0.06927
  external pressure =       -1.22 kB  Pullay stress =        0.00 kB
 VOLUME and BASIS-vectors are now :
 -----------------------------------------------------------------------------
  energy-cutoff  :      600.00
  volume of cell :      732.65
      direct lattice vectors                 reciprocal lattice vectors
     7.573599032 -5.484138729 -0.014751533     0.066069112 -0.091172019  0.025825342
     7.573599032  5.484138729 -0.014751533     0.066069112  0.091172019  0.025825342
    -3.450136425 -0.000000000  8.826502605     0.000220840  0.000000000  0.113381480
  length of vectors
     9.350689681  9.350689681  9.476844918     0.115518020  0.115518020  0.113381695

VASP's OUTCAR for TaTe2, relaxed in r2SCAN+rVV10
  FREE ENERGIE OF THE ION-ELECTRON SYSTEM (eV)
  ---------------------------------------------------
  free  energy   TOTEN  =      -922.20231767 eV
  energy  without entropy=     -922.15827289  energy(sigma->0) =     -922.18029528
  in kB      -0.78952     0.27964    -0.55868     0.00000     0.00000     0.32776
  external pressure =       -0.36 kB  Pullay stress =        0.00 kB
 VOLUME and BASIS-vectors are now :
 -----------------------------------------------------------------------------
  energy-cutoff  :      600.00
  volume of cell :      726.23
      direct lattice vectors                 reciprocal lattice vectors
     7.536885205 -5.476846270 -0.045514059     0.066493567 -0.091293415  0.025363165
     7.536885205  5.476846270 -0.045514059     0.066493567  0.091293415  0.025363165
    -3.363157547  0.000000000  8.817051980     0.000686486 -0.000000000  0.113678445
  length of vectors
     9.316788889  9.316788889  9.436696154     0.115754793  0.115754793  0.113680518

VASP's OUTCAR for TaTe3, relaxed in r2SCAN+D3(BJ)
  FREE ENERGIE OF THE ION-ELECTRON SYSTEM (eV)
  ---------------------------------------------------
  free  energy   TOTEN  =      -518.39666891 eV
  energy  without entropy=     -518.37963612  energy(sigma->0) =     -518.38815251
 Edisp (eV)   -3.82353
  in kB      -0.67521     1.13131     0.07090     0.00000     0.00000     0.24090
  external pressure =        0.18 kB  Pullay stress =        0.00 kB
 VOLUME and BASIS-vectors are now :
 -----------------------------------------------------------------------------
  energy-cutoff  :      600.00
  volume of cell :      438.76
      direct lattice vectors                 reciprocal lattice vectors
     0.000000000 -3.698961164  0.000000000     0.000000000 -0.270346174  0.000000000
   -10.697130172 -0.000000000 -0.004310697    -0.093471895 -0.000000000 -0.027600348
     3.273861240  0.000000000-11.087324433     0.000036341  0.000000000 -0.090182355
  length of vectors
     3.698961164 10.697131041 11.560576565     0.270346174  0.097461655  0.090182362

VASP's OUTCAR for TaTe3, relaxed in r2SCAN+D4
  FREE ENERGIE OF THE ION-ELECTRON SYSTEM (eV)
  ---------------------------------------------------
  free  energy   TOTEN  =      -517.09310181 eV
  energy  without entropy=     -517.07685616  energy(sigma->0) =     -517.08497898
  Edisp (eV):   -2.46850
  in kB      -0.87315     0.94222    -0.10830     0.00000     0.00000     0.12257
  external pressure =       -0.01 kB  Pullay stress =        0.00 kB
 VOLUME and BASIS-vectors are now :
 -----------------------------------------------------------------------------
  energy-cutoff  :      600.00
  volume of cell :      446.17
      direct lattice vectors                 reciprocal lattice vectors
     0.000000000 -3.711620269  0.000000000     0.000000000 -0.269424113  0.000000000
   -10.775118005  0.000000000  0.041823049    -0.092914433  0.000000000 -0.027831147
     3.345544715  0.000000000-11.169118958    -0.000347920  0.000000000 -0.089636791
  length of vectors
     3.711620269 10.775199172 11.659411981     0.269424113  0.096993117  0.089637466

VASP's OUTCAR for TaTe3, relaxed in r2SCAN+rVV10
  FREE ENERGIE OF THE ION-ELECTRON SYSTEM (eV)
  ---------------------------------------------------
  free  energy   TOTEN  =      -511.21089033 eV
  energy  without entropy=     -511.19387582  energy(sigma->0) =     -511.20238308
  in kB      -0.98505     0.65731    -0.56772     0.00000     0.00000     0.08643
  external pressure =       -0.30 kB  Pullay stress =        0.00 kB
 VOLUME and BASIS-vectors are now :
 -----------------------------------------------------------------------------
  energy-cutoff  :      600.00
  volume of cell :      443.31
      direct lattice vectors                 reciprocal lattice vectors
     0.000000000 -3.708866914 -0.000000000     0.000000000 -0.269624126  0.000000000
   -10.742268685 -0.000000000  0.068001795    -0.093260834  0.000000000 -0.026954248
     3.221727247  0.000000000-11.147072802    -0.000568930  0.000000000 -0.089874082
  length of vectors
     3.708866914 10.742483918 11.603308085     0.269624126  0.097077879  0.089875883

VASP's OUTCAR for TaTe4, relaxed in r2SCAN+D3(BJ)
  FREE ENERGIE OF THE ION-ELECTRON SYSTEM (eV)
  ---------------------------------------------------
  free  energy   TOTEN  =     -1863.65079334 eV
  energy  without entropy=    -1863.56086354  energy(sigma->0) =    -1863.60582844
 Edisp (eV)  -13.37818
  in kB       0.01503     0.01503    -1.08976     0.00000     0.00000     0.00000
  external pressure =       -0.35 kB  Pullay stress =        0.00 kB
 VOLUME and BASIS-vectors are now :
 -----------------------------------------------------------------------------
  energy-cutoff  :      600.00
  volume of cell :     1767.41
      direct lattice vectors                 reciprocal lattice vectors
     9.249420896  0.000000000  0.000000000     0.108114877  0.000000000  0.000000000
     0.000000000  9.249420896  0.000000000     0.000000000  0.108114877  0.000000000
     0.000000000  0.000000000 20.658930853     0.000000000  0.000000000  0.048405216
  length of vectors
     9.249420896  9.249420896 20.658930853     0.108114877  0.108114877  0.048405216

VASP's OUTCAR for TaTe4, relaxed in r2SCAN+D4
  FREE ENERGIE OF THE ION-ELECTRON SYSTEM (eV)
  ---------------------------------------------------
  free  energy   TOTEN  =     -1859.47817035 eV
  energy  without entropy=    -1859.38775138  energy(sigma->0) =    -1859.43296086
  Edisp (eV):   -9.07597
  in kB      -0.13851    -0.13851    -0.90130     0.00000     0.00000     0.00000
  external pressure =       -0.39 kB  Pullay stress =        0.00 kB
 VOLUME and BASIS-vectors are now :
 -----------------------------------------------------------------------------
  energy-cutoff  :      600.00
  volume of cell :     1787.57
      direct lattice vectors                 reciprocal lattice vectors
     9.286497329  0.000000000  0.000000000     0.107683227  0.000000000  0.000000000
     0.000000000  9.286497329  0.000000000     0.000000000  0.107683227  0.000000000
     0.000000000  0.000000000 20.728096508     0.000000000  0.000000000  0.048243697
  length of vectors
     9.286497329  9.286497329 20.728096508     0.107683227  0.107683227  0.048243697

VASP's OUTCAR for TaTe4, relaxed in r2SCAN+rVV10
  FREE ENERGIE OF THE ION-ELECTRON SYSTEM (eV)
  ---------------------------------------------------
  free  energy   TOTEN  =     -1837.83959761 eV
  energy  without entropy=    -1837.74941383  energy(sigma->0) =    -1837.79450572
  in kB      -0.65445    -0.65445    -0.90813     0.00000     0.00000     0.00000
  external pressure =       -0.74 kB  Pullay stress =        0.00 kB
 VOLUME and BASIS-vectors are now :
 -----------------------------------------------------------------------------
  energy-cutoff  :      600.00
  volume of cell :     1784.26
      direct lattice vectors                 reciprocal lattice vectors
     9.285329907  0.000000000  0.000000000     0.107696766  0.000000000  0.000000000
     0.000000000  9.285329907  0.000000000     0.000000000  0.107696766  0.000000000
     0.000000000  0.000000000 20.694901215     0.000000000  0.000000000  0.048321081
  length of vectors
     9.285329907  9.285329907 20.694901215     0.107696766  0.107696766  0.048321081
